# Carrier masses: Cs3K4Hg9Au2Cl27, polymorph S5

The nominal charges in Cs3K4Hg9Au2Cl27 are Cs +1, K +1, Hg +2, Au +1 and Cl -1.

Band edges (VASP, r²SCAN without spin–orbit coupling; interpolated by BoltzTraP2)
| State | Share that it stands for at 300 K | k-points | Valence top (eV) | Conduction bottom (eV) | Gap (eV) | Fit's miss at held-out points (meV) |
| --- | --- | --- | --- | --- | --- | --- |
| S5 | 1.00 | 135 | 0.755 | 3.420 | 2.665 | 0.9 |

Effective masses at 300 K and a net doping of 10¹⁷ per cm³, in mₑ (BoltzTraP2; the conductivity mass is the harmonic mean of three perpendicular axes; k and [u v w], a lattice direction within 8°, refer to the cell that was run, which may be oblique and unlike the conventional one, and directions in round brackets are Cartesian in its frame; ± is the largest change with a tenth of the k-points left out)
| State | Carriers | Edge's character in the run that relaxed the cell | Edge at k | Valleys there, with spin | Band's width (eV) | Conductivity mass | Lightest | Heaviest | Density-of-states mass |
| --- | --- | --- | --- | --- | --- | --- | --- | --- | --- |
| S5 | holes | Cl p 44%, Au d 39%, Hg d 12% | (0, 0.5, 0.5) | 2 | 0.08 | 9.6 ± 0.5 | 3.7 along [−1 1 0] | over 30 along [1 1 2] | 6.7 |
| S5 | electrons | Hg s 36%, Cl p 28%, Hg d 14%, Cl s 12% | (0, 0, 0) | 2 | 0.53 | 0.636 ± 0.001 | 0.37 along (0.91, 0.16, 0.39) | 1.2 along [−1 1 2] | 0.69 |

The undoped crystal, with the gap for atoms at rest widened by 2.25 eV, as the dielectric-dependent hybrid of r²SCAN widens it
| State | T (K) | Gap (eV) | N_c (per cm³) | N_v (per cm³) | Carriers of each kind (per cm³) |
| --- | --- | --- | --- | --- | --- |
| S5 | 300 | 4.91 | 1.4×10¹⁹ | 4.4×10²⁰ | 4.3×10⁻²² |
| S5 | 600 | 4.91 | 4.4×10¹⁹ | 1.1×10²¹ | 0.50 |
| S5 | 900 | 4.91 | 8.8×10¹⁹ | 1.7×10²¹ | 6.8×10⁶ |

The doped crystal at 300 K with one time between collisions (none for a conductivity mass over 3, and no Hall factor across an axis with such a mass)
| State | Carriers | Hall factor at 10¹⁷, for a field along the lightest, middle and heaviest axes |
| --- | --- | --- |
| S5 | electrons | 1.01, 1.00, 1.00 |

No mobility from the Boltzmann equation
For holes: The holes' conductivity mass is over 3 electron masses, so they would go only about an atomic spacing between collisions, and band transport doesn't describe them.
For electrons: It would need the static permittivity and the elastic constants of this cell from DFT.

Wall time and hardware
VASP, r²SCAN, the density and the bands at 135 k-points, with their fit; 45 atoms; 6124 s on 60 CPUs (Intel Xeon)
BoltzTraP2, four fits of the bands with their transport sums; 45 atoms; 11 s on 4 CPUs (Intel Xeon @ 2.80GHz)
BoltzTraP2, one fit with the sums for the Hall factor; 45 atoms; 8 s on 16 CPUs (Intel Xeon @ 2.80GHz)
